# Optical properties: K7Na7Tl7Ag7Hg8O18, polymorph S17

The nominal charges in K7Na7Tl7Ag7Hg8O18 are K +1, Na +1, Tl +1, Ag +1, Hg +1 and O -2.

Optical properties of K7Na7Tl7Ag7Hg8O18 in polymorph S17
Structure: S17 (P1), 54 atoms
Method: independent electrons in r²SCAN+rVV10, shifted by 0.31 eV to HSE06's gap
Left out: excitons, local fields (not in the ±; a field response has them), transitions that need a phonon, spin–orbit coupling in the spectrum, bands over 23 eV up
Not converged: absorption just above the edge, and so its onset and a film's efficiency
Not converged with the k-mesh: the permittivity and index
Not converged with the k-mesh: the birefringence



VASP, diagonal of the static dielectric tensor before the shift (principal values and birefringence use the whole tensor)
     E(ev)        X           Y           Z
    0.000000    8.493107    8.550984    8.401301

VASP, HSE06's levels at the band edges (eV; by the count of electrons each point's lower half is filled, as VASP's occupations are smeared and points of no weight don't set its Fermi level)
 k-point     3 :       0.0000    0.3333    0.5000
  band No.  band energies     occupation
    308       2.6141      2.00000
    309       2.9545      0.46587
    310       4.2420      0.00000
    311       4.3470      0.00000
 k-point     4 :       0.3333    0.0000    0.5000
  band No.  band energies     occupation
    308       2.5020      2.00000
    309       2.8114      2.00000
    310       4.1937      0.00000
    311       4.5265      0.00000

Direct transitions in r²SCAN+rVV10, with oscillator strengths f along x, y, z
lowest: 0.964 eV at (0, 0.5, 0.5), (O p 46% and Tl s 15%) → (O p 32%, Hg p 14% and Ag d 12%), f = 0.3356, 0.4805, 0.1400

First and highest prominent peaks of the mean ε₂ below 11 eV
2.76 eV: 8.06, O p → O p 19% and O p → Hg p 10%

Colour of daylight after 10 µm (CIELAB)
after the shift: L* 0, a* 0, b* 0
with no shift: L* 0, a* 0, b* 0

Values (± is the change between k-meshes, and at least the last digit)
Gap in r²SCAN+rVV10 (eV): 0.93
Gap in HSE06 (eV): 1.24 ± 0.01
Least direct gap after the shift (eV): 1.27 ± 0.01
Gap in HSE06 with r²SCAN's spin–orbit change (eV): 1.22 ± 0.01
Mean electronic permittivity after the shift: 7.71 ± 0.58
Most that the missing bands could add to it, by the sum rule: 0.88
Mean permittivity with no shift: 8.47
Mean index at 1064 nm: 3.255 ± 0.235
Birefringence at 1064 nm without local fields: 0.341 ± 0.300
Energy at which absorption first reaches 1 per µm (eV): 1.27 ± 0.01
Absorption 0.5 eV above the least direct gap (1/µm): 8.2 ± 4.1
Exciton's radius in the hydrogen model (Å): 4.7 (under the model's least radius, 8; binding: no value)
Ideal solar efficiency of a 500 nm film (%): 31.7 ± 0.2
Solar limit of a perfect absorber with the same gap (%): 33.1 ± 0.1





Wall time and hardware
Rough PBE steps, only to start the orbitals (for the spectrum), in VASP at 600 eV, 54 atoms of S17 (P1), 8 k-points, 360 bands: 866 s on 16 CPU cores (AMD EPYC)
r²SCAN+rVV10, self-consistent (for the spectrum), in VASP at 600 eV, 54 atoms of S17 (P1), 8 k-points, 360 bands: 994 s on 16 CPU cores (AMD EPYC)
r²SCAN+rVV10, dielectric function at the held density (for the spectrum), in VASP at 600 eV, 54 atoms of S17 (P1), 2 k-points, 608 bands: 335 s on 16 CPU cores (AMD EPYC)
r²SCAN+rVV10, dielectric function at the held density (for the spectrum), in VASP at 600 eV, 54 atoms of S17 (P1), 8 k-points, 608 bands: 1294 s on 16 CPU cores (AMD EPYC)
r²SCAN+rVV10, dipoles at single k-points at the held density (for the spectrum), in VASP at 600 eV, 54 atoms of S17 (P1), 4 k-points, 368 bands: 1243 s on 16 CPU cores (AMD EPYC)
Rough PBE steps, only to start the orbitals (for HSE06's gap), in VASP at 500 eV, 54 atoms of S17 (P1), 2 k-points, 358 bands: 130 s on 16 CPU cores (AMD EPYC)
r²SCAN, self-consistent (for HSE06's gap), in VASP at 500 eV, 54 atoms of S17 (P1), 2 k-points, 358 bands: 129 s on 16 CPU cores (AMD EPYC)
r²SCAN, continued with the band edges' points (for HSE06's gap), in VASP at 500 eV, 54 atoms of S17 (P1), 4 k-points, 358 bands: 286 s on 16 CPU cores (AMD EPYC)
HSE06, self-consistent from converged r²SCAN orbitals (for HSE06's gap), in VASP at 500 eV, 54 atoms of S17 (P1), 4 k-points, 336 bands: 2146 s on 16 CPU cores (AMD EPYC)
Rough PBE steps, only to start the orbitals (for the error bar of HSE06's gap), in VASP at 500 eV, 54 atoms of S17 (P1), 1 k-point, 360 bands: 98 s on 16 CPU cores (AMD EPYC)
r²SCAN, self-consistent (for the error bar of HSE06's gap), in VASP at 500 eV, 54 atoms of S17 (P1), 1 k-point, 360 bands: 112 s on 16 CPU cores (AMD EPYC)
r²SCAN, continued with the band edges' points (for the error bar of HSE06's gap), in VASP at 500 eV, 54 atoms of S17 (P1), 3 k-points, 360 bands: 328 s on 16 CPU cores (AMD EPYC)
HSE06, self-consistent from converged r²SCAN orbitals (for the error bar of HSE06's gap), in VASP at 500 eV, 54 atoms of S17 (P1), 3 k-points, 336 bands: 1018 s on 16 CPU cores (AMD EPYC)
Rough PBE steps, only to start the orbitals (for the spin–orbit change), in VASP at 500 eV, 54 atoms of S17 (P1), 2 k-points, 358 bands: 175 s on 16 CPU cores (AMD EPYC)
r²SCAN, self-consistent (for the spin–orbit change), in VASP at 500 eV, 54 atoms of S17 (P1), 2 k-points, 358 bands: 177 s on 16 CPU cores (AMD EPYC)
r²SCAN, continued with the band edges' points (for the spin–orbit change), in VASP at 500 eV, 54 atoms of S17 (P1), 4 k-points, 358 bands: 386 s on 16 CPU cores (AMD EPYC)
Rough PBE steps, only to start the orbitals of spinors (for the spin–orbit change), in VASP at 500 eV, 54 atoms of S17 (P1), 2 k-points, 716 bands: 750 s on 16 CPU cores (AMD EPYC)
r²SCAN with spin–orbit coupling, self-consistent (for the spin–orbit change), in VASP at 500 eV, 54 atoms of S17 (P1), 2 k-points, 716 bands: 1064 s on 16 CPU cores (AMD EPYC)
r²SCAN with spin–orbit coupling, continued with the band edges' points (for the spin–orbit change), in VASP at 500 eV, 54 atoms of S17 (P1), 4 k-points, 716 bands: 1926 s on 16 CPU cores (AMD EPYC)

Further known sources of error: the mesh of k-points or wave vectors; the limited number of empty bands.
